# More states and competing phases in DFT: BaTi4Ge8

DFT here is VASP in r²SCAN+rVV10.

Ge, as DFT relaxed it:
Fd-3m (origin choice 1); a 5.655, b 5.655, c 5.655, α 90.0, β 90.0, γ 90.0
Ge 8b 0.000 0.000 0.500
Ge has 4 neighbours at 2.45 Å.

The relaxation of Ge on the coarser k-mesh, printed by the script:
step  energy/eV  volume/Å³  force/(eV/Å)  pressure/GPa  cycles
   1  -26.87838     45.948             0        -1.118       7
   2  -26.88089     45.035             0         0.354      12
   3  -26.88108     45.222             0         0.037      13

VASP's OSZICAR for Ge, on the final 10×10×10 k-mesh:
       N       E                     dE             d eps       ncg     rms          rms(c)
DAV:   1    -0.268975491869E+02   -0.26898E+02   -0.48064E-01  3376   0.967E+00    0.520E-01
DAV:   2    -0.268963136975E+02    0.12355E-02   -0.54765E-02  5040   0.352E+00    0.681E-01
DAV:   3    -0.268965298464E+02   -0.21615E-03   -0.89377E-04  4512   0.366E-01    0.558E-01
DAV:   4    -0.268970314819E+02   -0.50164E-03   -0.80670E-04  4128   0.478E-01    0.429E-02
DAV:   5    -0.268970284675E+02    0.30144E-05   -0.36679E-05  4640   0.633E-02    0.438E-03
DAV:   6    -0.268970262360E+02    0.22315E-05   -0.39240E-06  4816   0.232E-02    0.549E-03
DAV:   7    -0.268970263415E+02   -0.10554E-06   -0.49655E-08  2544   0.155E-03
   1 F= -.26897026E+02 E0= -.26897025E+02  d E =-.332837E-05

TiGe, as DFT relaxed it:
Pnma; a 6.688, b 3.708, c 5.100, α 90.0, β 90.0, γ 90.0
Ti 4c 0.676 0.250 0.367
Ge 4c 0.551 0.250 0.841
Ti has 13 neighbours at 2.56–3.30 Å; Ge has 9 neighbours at 2.56–2.91 Å.

The relaxation of TiGe on the coarser k-mesh, printed by the script:
step   energy/eV  volume/Å³  force/(eV/Å)  pressure/GPa  cycles
   1  -118.69561    128.225        0.1803         -1.59      12
   2  -118.72368    126.605        0.0888        -0.197      12
   3  -118.73284    126.408        0.0225         0.079      10
   4  -118.73336    126.499        0.0038         0.022      13

VASP's OSZICAR for TiGe, on the final 9×7×5 k-mesh:
       N       E                     dE             d eps       ncg     rms          rms(c)
DAV:   1    -0.118693134123E+03   -0.11869E+03   -0.22810E+00 12760   0.190E+01    0.107E+00
DAV:   2    -0.118675072460E+03    0.18062E-01   -0.40388E-01 14072   0.108E+01    0.502E-01
DAV:   3    -0.118693250996E+03   -0.18179E-01   -0.16909E-01 15584   0.325E+00    0.128E+00
DAV:   4    -0.118694381813E+03   -0.11308E-02   -0.12259E-02 15118   0.125E+00    0.141E+00
DAV:   5    -0.118696799283E+03   -0.24175E-02   -0.42119E-03 15568   0.711E-01    0.113E+00
DAV:   6    -0.118697541412E+03   -0.74213E-03   -0.14525E-03 14742   0.327E-01    0.586E-01
DAV:   7    -0.118697065038E+03    0.47637E-03   -0.58321E-04 11712   0.344E-01    0.436E-01
DAV:   8    -0.118696763789E+03    0.30125E-03   -0.41728E-04 12870   0.282E-01    0.307E-01
DAV:   9    -0.118696589307E+03    0.17448E-03   -0.34948E-04 12128   0.268E-01    0.207E-01
DAV:  10    -0.118696533793E+03    0.55514E-04   -0.19725E-04 13364   0.168E-01    0.122E-01
DAV:  11    -0.118696522293E+03    0.11500E-04   -0.49129E-05 13984   0.942E-02    0.745E-02
DAV:  12    -0.118696519422E+03    0.28710E-05   -0.23520E-05 10680   0.685E-02    0.448E-02
DAV:  13    -0.118696519776E+03   -0.35330E-06   -0.69175E-06  7328   0.499E-02
   1 F= -.11869652E+03 E0= -.11869115E+03  d E =-.107414E-01

BaGe3, as DFT relaxed it:
P63/mmc; a 6.776, b 6.776, c 5.202, α 90.0, β 90.0, γ 120.0
Ba 2d 0.667 0.333 0.250
Ge 6h 0.874 0.749 0.750
Ba has 18 neighbours at 3.42–4.70 Å; Ge has 6 neighbours at 2.56–3.56 Å.

The relaxation of BaGe3 on the coarser k-mesh, printed by the script:
step   energy/eV  volume/Å³  force/(eV/Å)  pressure/GPa  cycles
   1  -138.53472    206.279        0.0888        -0.387      11
   2  -138.52304    210.431        0.0236        -1.169      11
   3  -138.55151    204.346        0.0008         0.377      10
   4  -138.55315    205.825        0.0026         0.232      11
   5  -138.55071    208.637        0.0143        -0.429      13
   6  -138.55348    206.986        0.0049        -0.105      11
   7  -138.55373    206.746        0.0014         0.078      16
   8  -138.55389     206.87        0.0009        -0.029      11

VASP's OSZICAR for BaGe3, on the final 7×6×6 k-mesh:
       N       E                     dE             d eps       ncg     rms          rms(c)
DAV:   1    -0.138784659296E+03   -0.13878E+03   -0.28003E+00  4608   0.174E+01    0.108E+00
DAV:   2    -0.138768059294E+03    0.16600E-01   -0.25182E-01  5864   0.797E+00    0.834E-01
DAV:   3    -0.138768971115E+03   -0.91182E-03   -0.61635E-02  6776   0.227E+00    0.643E-01
DAV:   4    -0.138770110772E+03   -0.11397E-02   -0.60136E-03  5872   0.683E-01    0.408E-01
DAV:   5    -0.138770451365E+03   -0.34059E-03   -0.14369E-03  6336   0.301E-01    0.423E-02
DAV:   6    -0.138770428651E+03    0.22714E-04   -0.25215E-04  5600   0.212E-01    0.440E-02
DAV:   7    -0.138770408962E+03    0.19689E-04   -0.33689E-05  5088   0.397E-02    0.708E-03
DAV:   8    -0.138770405797E+03    0.31651E-05   -0.30172E-06  2800   0.302E-02    0.175E-03
DAV:   9    -0.138770403869E+03    0.19283E-05   -0.15394E-06  2712   0.187E-02
   1 F= -.13877040E+03 E0= -.13876464E+03  d E =-.115370E-01

Ba3Ge5, as DFT relaxed it:
Cmcm; a 10.300, b 8.613, c 10.341, α 90.0, β 90.0, γ 90.0
Ba 4c 0.500 0.154 0.250
Ba 8e 0.789 0.000 0.500
Ge 8g 0.321 0.786 0.250
Ge 4c 0.500 0.570 0.250
Ge 8f 0.500 0.795 0.427
Ba has 17 neighbours at 3.37–4.50 Å; Ge has 9 neighbours at 2.60–3.67 Å.

The relaxation of Ba3Ge5 on the coarser k-mesh, printed by the script:
step   energy/eV  volume/Å³  force/(eV/Å)  pressure/GPa  cycles
   1  -309.24598    465.724        0.3152         0.129      15
   2  -309.25689    456.472        0.3486         0.247      12
   3  -309.21626    442.384        0.0624          1.67      17
   4  -309.26054    462.198        0.2829        -0.533      21
   5  -309.29843    457.057        0.0329         0.265      12
   6  -309.29912    459.347        0.0205         0.142      14
   7  -309.29789    461.069        0.0081         0.149      12
   8  -309.24461    473.014        0.0468         -1.56      15
   9  -309.29705    461.676        0.0057        -0.036      15
  10  -309.29751    461.384        0.0014          0.28      19
  11  -309.29704    461.614        0.0086        -0.252      18
  12  -309.29347    460.519         0.047        -0.098      17
  13  -309.29719    461.304        0.0225        -0.076      15
  14  -309.29752    461.301        0.0135        -0.031      19
  15  -309.29753    461.234        0.0088         0.074      17
  16  -309.29501    461.234        0.0856         0.239      21
  17  -309.25886     470.52        0.0808        -1.132      19
  18  -309.30422    461.603        0.0247         -0.29      12
  19  -309.30613    458.966        0.0475          0.33      13
  20  -309.30722     459.42        0.0117         0.262      13
  21  -309.30645    459.859        0.0165         0.046      14
  22  -309.30719    459.506        0.0041         0.274      18
  23  -309.30704    459.733        0.0028        -0.182      22
  24  -309.28733    459.506        0.0968        -0.641      17
  25  -309.26627    450.376        0.0941         0.911      13
  26  -309.29702    457.112        0.0302         0.211      24
  27  -309.29876     458.93        0.0102         0.037      14
  28  -309.29473    462.539        0.0119         -0.39      14
  29  -309.29575    461.866        0.0082          0.04      24
  30  -309.29443    462.521         0.009         -0.36      18
  31  -309.29593    462.318         0.014         1.493      35
  32  -309.29461    462.553        0.0093         -0.08      18
  33  -309.29465    462.544        0.0016        -0.295      21
  34  -309.29266    462.544        0.0936        -0.383      22
  35  -309.28803    453.355        0.1054         0.476      15
  36  -309.30546    458.539        0.0406        -0.134      41
  37  -309.30297     455.75         0.052         0.589      13
  38  -309.30722    458.465         0.011         0.319      14
  39  -309.30514    460.008        0.0329         0.796      13
  40  -309.16018    475.904        0.1877         -1.23      13
  41  -309.29499    465.222        0.0207         -0.48      12
  42  -309.30185    463.162         0.004         -0.43      12
  43  -309.29014    451.174        0.0574         0.647      11
  44  -309.30735    458.156        0.0065         0.076      15
  45  -309.30741    458.769        0.0051         0.905      11
  46  -309.16783    480.677        0.1411        -1.242      16
  47  -309.28672    467.181        0.0232        -0.847      12
  48  -309.30206    463.002        0.0075        -0.425      16
  49  -309.30744    458.699        0.0064         0.007      21

VASP's OSZICAR for Ba3Ge5, on the final 5×5×3 k-mesh:
       N       E                     dE             d eps       ncg     rms          rms(c)
DAV:   1    -0.309400158674E+03   -0.30940E+03   -0.74346E+00  5760   0.258E+01    0.213E+00
DAV:   2    -0.309299318807E+03    0.10084E+00   -0.69532E-01  6840   0.163E+01    0.134E+00
DAV:   3    -0.309297952874E+03    0.13659E-02   -0.32294E-01  6710   0.103E+01    0.653E-01
DAV:   4    -0.309311247459E+03   -0.13295E-01   -0.15094E-01  7280   0.709E+00    0.720E-01
DAV:   5    -0.309321808312E+03   -0.10561E-01   -0.11697E-01  7960   0.249E+00    0.130E+00
DAV:   6    -0.309321786953E+03    0.21359E-04   -0.34343E-03  7250   0.647E-01    0.147E+00
DAV:   7    -0.309321885608E+03   -0.98655E-04   -0.61683E-04  7630   0.371E-01    0.175E+00
DAV:   8    -0.309321838474E+03    0.47134E-04   -0.21396E-02  6300   0.251E+00    0.237E+00
DAV:   9    -0.309319917266E+03    0.19212E-02   -0.86739E-03  6530   0.178E+00    0.362E+00
DAV:  10    -0.309320347942E+03   -0.43068E-03   -0.22944E-03  8730   0.403E-01    0.309E+00
DAV:  11    -0.309320396225E+03   -0.48282E-04   -0.17828E-04  6660   0.102E-01    0.309E+00
DAV:  12    -0.309320801655E+03   -0.40543E-03   -0.47721E-05  5240   0.287E-01    0.271E+00
DAV:  13    -0.309321121943E+03   -0.32029E-03   -0.20477E-03  6300   0.124E+00    0.138E+00
DAV:  14    -0.309321410236E+03   -0.28829E-03   -0.32583E-03  6810   0.630E-01    0.749E-01
DAV:  15    -0.309321649554E+03   -0.23932E-03   -0.63738E-04  7860   0.193E-01    0.469E-01
DAV:  16    -0.309321756173E+03   -0.10662E-03   -0.86868E-05  5290   0.944E-02    0.307E-01
DAV:  17    -0.309321812834E+03   -0.56661E-04   -0.28868E-05  4980   0.112E-01    0.201E-01
DAV:  18    -0.309321888235E+03   -0.75400E-04   -0.23372E-05  4010   0.103E-01    0.561E-02
DAV:  19    -0.309321889847E+03   -0.16128E-05   -0.12260E-05  4050   0.901E-02
   1 F= -.30932189E+03 E0= -.30930641E+03  d E =-.309513E-01

BaGe6, as DFT relaxed it:
Cmcm; a 4.779, b 10.827, c 12.534, α 90.0, β 90.0, γ 90.0
Ba 4c 0.000 0.271 0.250
Ge 8f 0.000 0.249 0.963
Ge 8f 0.000 0.445 0.853
Ge 8f 0.000 0.024 0.901
Ba has 20 neighbours at 3.34–4.78 Å; Ge has 7 neighbours at 2.53–3.77 Å.

The relaxation of BaGe6 on the coarser k-mesh, printed by the script:
step   energy/eV  volume/Å³  force/(eV/Å)  pressure/GPa  cycles
   1   -219.0404    323.576        0.0799        -1.355      26
   2  -219.06117    317.143        0.0868         0.456      27
   3  -219.07197    318.292        0.0135         0.598      13
   4  -219.07001    319.493        0.0121         0.129      27
   5  -219.07125    319.077        0.0023        -0.247      17
   6  -219.03219    312.553        0.0847         0.357      20
   7  -219.07156    317.078        0.0279        -0.036      24
   8  -219.07182    316.755        0.0245         0.247      15
   9  -219.07291    316.958        0.0197         0.042      18
  10  -219.07308    316.637        0.0065         0.192      17
  11  -219.07295     316.46        0.0026         -0.01      17
  12  -218.97286    308.438        0.2903         1.495      14
  13  -219.07154    315.728        0.0215          0.07      27
  14  -219.07007    315.094        0.0206         0.544      17
  15  -219.07129    315.508        0.0119         1.059      14
  16  -219.07171    315.684        0.0058         0.378      21
  17  -219.07181    315.684        0.0029         0.862      18
  18  -219.06886    315.896        0.0454         0.419      21
  19    -219.072    315.727        0.0028          0.46      17
  20  -219.07197    315.731        0.0033         0.292      19
  21  -218.93844    315.731        0.0975        -1.701      28
  22  -218.90018    309.455        0.0941         1.557      28
  23  -218.93083    312.394        0.0215          3.89      27
  24  -218.91571    322.062        0.1533        -0.039      27
  25  -218.93649    320.945        0.1027        -0.444      16
  26  -219.07197    315.731         0.003         0.446      36
  27  -219.05877    322.084        0.0187        -0.806      15
  28  -219.07313    317.308         0.003        -0.475      15
  29  -219.07279    316.284        0.0016         0.035      27
  30  -219.07265     316.17        0.0008         0.295      19
  31  -219.07276    316.249         0.001         1.085      20
  32  -219.07281    316.284        0.0028         0.262      24
  33  -219.07279    316.284        0.0016         0.801      30
  34   -219.0718    316.312        0.0267         0.027      15
  35  -219.07278    316.287        0.0029         1.158      13
  36  -219.07204    316.345         0.028         1.181      11
  37  -219.07281    316.299        0.0047         0.278      18
  38  -219.07282    316.295        0.0029         0.361      25
  39  -219.07279    316.292        0.0018         0.279      22
  40  -219.07277    316.291        0.0013        -0.122      19
  41  -219.06813     316.21        0.0828         0.343      42
  42   -219.0728    316.289        0.0023         0.407      15
  43  -219.07365    316.282        0.0149          9.12      11
  44  -219.07278    316.289        0.0029         0.295      24
  45  -219.07278    316.289        0.0013         0.344      21
  46  -219.07279    316.289        0.0007         0.375      23
  47  -219.07277     316.29        0.0023          0.45      22
  48  -219.07278     316.29        0.0007         0.573      17
  49  -219.07273     316.29        0.0031         1.021      19
  50   -219.0725    316.305        0.0203         0.238      21
  51  -219.07279    316.294         0.004         0.211      16
  52  -219.07281    316.293        0.0024         0.204      25
  53  -219.07278    316.291        0.0004         0.306      21
  54  -219.07277    316.291        0.0013         1.014      19
  55  -219.07253    316.315        0.0163         0.452      20
  56   -219.0728    316.297        0.0038         0.245      20
  57  -219.07277    316.295        0.0024         0.271      20
  58  -219.07277    316.293        0.0016         0.797      18
  59  -219.07279    316.294        0.0032         1.498      19
  60  -219.07277    316.312        0.0078         0.334      18
  61  -219.07283    316.304        0.0044         0.122      18
  62  -218.93932    316.304        0.0989        -1.425      37
  63  -218.90528    310.016        0.0935         1.226      19
  64  -218.94347    315.164        0.0191         1.075      23
  65  -218.94304    316.741        0.0852         0.487      21
  66  -218.94416    319.906        0.0474        -1.383      27
  67  -218.94656    319.233        0.0071        -0.258      15
  68  -218.94553    319.778        0.0169        -0.094      24
  69   -218.9148    325.402        0.0521         -0.93      16
  70  -218.91512    325.685        0.0138        -1.378      21
  71  -218.92507    323.341        0.0856        -0.769      18
  72  -218.92368    324.564        0.0093        -1.325      25
  73  -218.93785    321.867        0.0358        -0.814      21
  74  -218.93384    322.907        0.0138         1.549      13
  75  -218.72547    337.328         0.169        -3.225      30
  76  -218.87087    329.631         0.069        -1.631      16
  77  -218.89281    327.944        0.0394         -2.31      17
  78  -218.91463    314.013        0.1675         0.775      13
  79  -218.93545    322.458        0.0289        -0.554      25
  80  -218.92817    323.884         0.008        -0.721      17
  81  -218.91527    325.668        0.0157        -1.578      22
  82  -218.92467    324.438        0.0024        -1.364      18
  83  -218.92668    324.127        0.0047        -1.337      22
  84  -218.92746    323.998        0.0059        -0.456      15
  85  -218.91671    325.442        0.0239        -1.029      21
  86   -218.9195    325.117        0.0138        -1.243      17
  87  -218.92427    318.541        0.1917         0.251      11
  88  -218.92582    324.246        0.0077        -1.024      23

VASP's OSZICAR for BaGe6, on the final 8×6×3 k-mesh:
       N       E                     dE             d eps       ncg     rms          rms(c)
DAV:   1    -0.219010420386E+03   -0.21901E+03   -0.65850E+00 13920   0.325E+01    0.194E+00
DAV:   2    -0.218907422853E+03    0.10300E+00   -0.90059E-01 15730   0.254E+01    0.111E+00
DAV:   3    -0.218916110766E+03   -0.86879E-02   -0.37355E-01 16660   0.895E+00    0.901E-01
DAV:   4    -0.218934960750E+03   -0.18850E-01   -0.18116E-01 18900   0.627E+00    0.143E+00
DAV:   5    -0.218938663046E+03   -0.37023E-02   -0.34964E-02 19890   0.207E+00    0.181E+00
DAV:   6    -0.218940246927E+03   -0.15839E-02   -0.73235E-03 16760   0.152E+00    0.161E+00
DAV:   7    -0.218940938268E+03   -0.69134E-03   -0.45682E-03 14360   0.315E+00    0.913E-01
DAV:   8    -0.218940969394E+03   -0.31126E-04   -0.11220E-03 16140   0.171E+00    0.807E-01
DAV:   9    -0.218941077025E+03   -0.10763E-03   -0.17344E-03 20980   0.537E-01    0.737E-01
DAV:  10    -0.218941132283E+03   -0.55258E-04   -0.48059E-04 15540   0.190E-01    0.744E-01
DAV:  11    -0.218941138861E+03   -0.65778E-05   -0.10158E-05  9690   0.135E-01    0.735E-01
DAV:  12    -0.218941107413E+03    0.31448E-04   -0.72205E-05 15400   0.722E-01    0.823E-01
DAV:  13    -0.218941100187E+03    0.72264E-05   -0.48545E-05 11880   0.258E-01    0.886E-01
DAV:  14    -0.218941106961E+03   -0.67739E-05   -0.33528E-04 14260   0.118E+00    0.725E-01
DAV:  15    -0.218941021609E+03    0.85351E-04   -0.32909E-04 14750   0.973E-01    0.807E-01
DAV:  16    -0.218940895420E+03    0.12619E-03   -0.10339E-04 14900   0.587E-01    0.528E-01
DAV:  17    -0.218940746987E+03    0.14843E-03   -0.98148E-05 11160   0.568E-01    0.317E-01
DAV:  18    -0.218940675109E+03    0.71877E-04   -0.69884E-05 12200   0.565E-01    0.219E-01
DAV:  19    -0.218940658349E+03    0.16761E-04   -0.41549E-05 15450   0.222E-01    0.185E-01
DAV:  20    -0.218940658459E+03   -0.11049E-06   -0.35411E-05 13500   0.923E-02
   1 F= -.21894066E+03 E0= -.21892581E+03  d E =-.296930E-01

Ba8Ge43, as DFT relaxed it:
R32; a 15.126, b 15.126, c 18.524, α 90.0, β 90.0, γ 120.0
Ba 6c 0.000 0.000 0.749
Ba 9d 0.406 0.073 0.333
Ba 9e 0.233 0.233 0.500
Ge 18f 0.307 0.500 0.557
Ge 18f 0.023 0.175 0.601
Ge 18f 0.177 0.240 0.687
Ge 18f 0.598 0.737 0.487
Ge 6c 0.000 0.000 0.935
Ge 6c 0.000 0.000 0.568
Ge 18f 0.246 0.119 0.692
Ge 18f 0.755 0.872 0.813
Ge 9d 0.918 0.585 0.333
Ba has 18 or 20 neighbours at 3.35–4.03 Å; Ge has 5 to 8 neighbours at 2.42–4.03 Å.

The relaxation of Ba8Ge43 on the coarser k-mesh, printed by the script:
step   energy/eV  volume/Å³  force/(eV/Å)  pressure/GPa  cycles
   1  -810.10819   1249.035        0.1581        -0.925      25
   2  -810.20141    1224.22        0.1964        -0.382      12
   3  -810.22881   1211.139        0.1312         0.567      12
   4   -810.2553   1224.513         0.094        -0.102      24
   5  -810.25498   1225.245        0.0908        -0.162      19
   6  -810.26155   1223.747        0.0802        -0.154      16
   7  -810.26539   1221.436        0.0666        -0.057      15
   8  -810.26932   1220.582        0.0449        -0.538      18
   9  -810.22716   1210.714        0.1143         1.238      14
  10  -810.27548   1217.831        0.0094        -0.608      28
  11  -810.23953   1210.392         0.097         0.291      19
  12  -810.27272   1215.348          0.02         0.374      26
  13  -810.27491   1216.605        0.0072         0.412      14
  14  -810.25852   1224.039        0.0788         0.641      19
  15  -810.25303    1226.38        0.0993         0.459      14
  16  -810.26337   1225.216        0.0644        -0.203      18
  17  -810.24301   1217.752        0.1005         0.125      16
  18  -810.27131    1222.65        0.0246         0.276      31
  19  -810.27332   1223.435        0.0147         -0.09      16

VASP's OSZICAR for Ba8Ge43, on the final 3×3×3 k-mesh:
       N       E                     dE             d eps       ncg     rms          rms(c)
DAV:   1    -0.810571180716E+03   -0.81057E+03   -0.16421E+01  5625   0.247E+01    0.273E+00
DAV:   2    -0.810406929768E+03    0.16425E+00   -0.18132E+00  7125   0.200E+01    0.171E+00
DAV:   3    -0.810396526069E+03    0.10404E-01   -0.82387E-01  7170   0.753E+00    0.117E+00
DAV:   4    -0.810439893347E+03   -0.43367E-01   -0.43510E-01  7770   0.525E+00    0.152E+00
DAV:   5    -0.810456240636E+03   -0.16347E-01   -0.17309E-01  8640   0.208E+00    0.215E+00
DAV:   6    -0.810456473131E+03   -0.23249E-03   -0.52540E-03  7665   0.118E+00    0.244E+00
DAV:   7    -0.810459812610E+03   -0.33395E-02   -0.19660E-02  6960   0.400E+00    0.509E+00
DAV:   8    -0.810458536263E+03    0.12763E-02   -0.22520E-02  6720   0.430E+00    0.998E+00
DAV:   9    -0.810457284849E+03    0.12514E-02   -0.93919E-02  6345   0.956E+00    0.103E+00
DAV:  10    -0.810457894895E+03   -0.61005E-03   -0.41899E-02  6915   0.399E+00    0.356E+00
DAV:  11    -0.810458497241E+03   -0.60235E-03   -0.13297E-02  7080   0.312E+00    0.133E+00
DAV:  12    -0.810459272541E+03   -0.77530E-03   -0.11138E-02  7380   0.505E-01    0.148E+00
DAV:  13    -0.810459119358E+03    0.15318E-03   -0.16221E-03  6630   0.266E-01    0.169E+00
DAV:  14    -0.810459148042E+03   -0.28683E-04   -0.35031E-04  6120   0.989E-02    0.165E+00
DAV:  15    -0.810459431789E+03   -0.28375E-03   -0.27694E-04  4320   0.610E-01    0.112E+00
DAV:  16    -0.810460063156E+03   -0.63137E-03   -0.28068E-03  6510   0.184E+00    0.211E-01
DAV:  17    -0.810459783931E+03    0.27923E-03   -0.31857E-04  5730   0.379E-01    0.220E-01
DAV:  18    -0.810459836947E+03   -0.53017E-04   -0.29651E-04  4965   0.113E-01    0.194E-01
DAV:  19    -0.810459842106E+03   -0.51586E-05   -0.50839E-05  3840   0.360E-02
   1 F= -.81045984E+03 E0= -.81041463E+03  d E =-.904243E-01

Ti5Ge3, as DFT relaxed it:
P63/mcm; a 7.535, b 7.535, c 5.175, α 90.0, β 90.0, γ 120.0
Ti 6g 0.000 0.750 0.250
Ti 4d 0.333 0.667 0.000
Ge 6g 0.611 0.611 0.250
Ti has 14 or 15 neighbours at 2.57–3.27 Å; Ge has 9 neighbours at 2.57–2.79 Å.

The relaxation of Ti5Ge3 on the coarser k-mesh, printed by the script:
step   energy/eV  volume/Å³  force/(eV/Å)  pressure/GPa  cycles
   1  -242.16339    256.771        0.0651         -1.39      18
   2  -242.17689    254.151        0.0119         0.083      13
   3  -242.17625     254.29        0.0017           0.1      12
   4  -242.17649    254.509        0.0015         0.399      14
   5  -242.11965    260.116        0.0241        -3.057      24
   6  -242.17548    255.135        0.0029         -0.44      12
   7  -242.17691    254.806        0.0023        -0.232      18
   8  -242.17665    254.698        0.0004         0.862      35
   9  -242.17675    254.783        0.0004         1.187      14
  10  -242.17697    254.802        0.0003        -0.177      24
  11  -242.17681    254.795        0.0027        -0.135      23
  12  -242.17684    254.782        0.0014        -0.132      19
  13    -242.177    254.697        0.0013        -0.227      15
  14  -242.17563    253.867        0.0215         0.332      14
  15  -242.17668     254.46        0.0065         -0.04      15

VASP's OSZICAR for Ti5Ge3, on the final 7×5×5 k-mesh:
       N       E                     dE             d eps       ncg     rms          rms(c)
DAV:   1    -0.242436342761E+03   -0.24244E+03   -0.66218E+00  7440   0.229E+01    0.354E+00
DAV:   2    -0.242688638818E+03   -0.25230E+00   -0.49897E+00  9080   0.231E+01    0.544E+00
DAV:   3    -0.242101136801E+03    0.58750E+00   -0.21425E+00  9200   0.110E+01    0.164E+00
DAV:   4    -0.242170739290E+03   -0.69602E-01   -0.30222E-01  9624   0.341E+00    0.144E+00
DAV:   5    -0.242176925880E+03   -0.61866E-02   -0.66497E-02  9704   0.186E+00    0.916E-01
DAV:   6    -0.242182621390E+03   -0.56955E-02   -0.22321E-02  9640   0.876E-01    0.613E-01
DAV:   7    -0.242179407745E+03    0.32136E-02   -0.16652E-02  8776   0.954E-01    0.122E-01
DAV:   8    -0.242179978094E+03   -0.57035E-03   -0.58894E-03  9808   0.357E-01    0.414E-02
DAV:   9    -0.242180167963E+03   -0.18987E-03   -0.18587E-03  7856   0.208E-01    0.256E-02
DAV:  10    -0.242180237349E+03   -0.69386E-04   -0.76180E-04  5880   0.992E-02    0.195E-02
DAV:  11    -0.242180272689E+03   -0.35340E-04   -0.34196E-04  5120   0.750E-02    0.106E-02
DAV:  12    -0.242180289148E+03   -0.16458E-04   -0.16182E-04  4688   0.492E-02    0.545E-03
DAV:  13    -0.242180298279E+03   -0.91317E-05   -0.88790E-05  4640   0.493E-02    0.371E-03
DAV:  14    -0.242180302537E+03   -0.42574E-05   -0.43928E-05  4368   0.310E-02
   1 F= -.24218030E+03 E0= -.24216084E+03  d E =-.389159E-01
